# Powder patterns and thermal motion: Eu3Nb4CrO16, polymorph S4

DFT here is VASP in r²SCAN+rVV10.

The nominal charges in Eu3Nb4CrO16 are Eu +3, Nb +5, Cr +3 and O -2.

Conventional cell of polymorph S4 at 300 K, from DFT's static cell and the learned potential's expansion by zero-point and thermal motion together
| Space group | a (Å) | b | c | α (°) | β | γ |
| --- | --- | --- | --- | --- | --- | --- |
| Cc | 40.411 | 5.531 | 5.319 | 90.0 | 91.2 | 90.0 |

Its highest X-ray peaks from 2θ = 3.1° to 70°, simulated for a wavelength of 1.5406 Å and lines 0.12° wide, each given by the reflection that adds the most at its top, and how far the learned potential's own cell would shift that
| h k l | d (Å) | 2θ (°) | Peak's height (highest = 100) | Shift in 2θ (°) |
| --- | --- | --- | --- | --- |
| 2 0 0 | 20.201 | 4.37 | 20 | 0.02 |
| 7 1 1 | 3.171 | 28.12 | 100 | 0.01 |
| 9 1 −1 | 2.937 | 30.41 | 74 | 0.13 |
| 0 2 0 | 2.765 | 32.35 | 19 | −0.01 |
| 2 2 −2 | 1.911 | 47.55 | 18 | 0.06 |
| 16 2 0 | 1.865 | 48.80 | 21 | 0.12 |

Mean square displacements in S4 at 300 K, in the learned potential (Å²)
| O | Cr | Nb | Eu |
| --- | --- | --- | --- |
| 0.0059 | 0.0033 | 0.0033 | 0.0039 |

Limits and warnings
Texture, absorption, anomalous scattering and diffuse scattering are left out.
The neutron pattern is the nuclei's alone, with no magnetic lines.
Neutrons are strongly absorbed by natural Eu, and that absorption is left out.
No separate long-range electric term is added to the phonons, so the splitting of longitudinal from transverse optical modes is missing at Γ and rough near it.


DFT did not finish relaxing S4, so its peaks' angles, and their shifts in the learned potential's cell, are for a cell that isn't
  at DFT's minimum.